# Thermoelectric transport: KRbAgSn3F9, polymorph S274

The nominal charges in KRbAgSn3F9 are K +1, Rb +1, Ag +1, Sn +2 and F -1.

Seebeck coefficient from the bands alone at 300 K, by net doping, for S274 with a gap of 5.47 eV, in μV/K (VASP, r²SCAN without spin–orbit coupling; BoltzTraP2; ± is the largest change with a tenth of the k-points left out)
| State | Carriers | 10¹⁸ per cm³ | 10¹⁹ | 10²⁰ | 10¹⁹, with the rate following the density of states |
| --- | --- | --- | --- | --- | --- |
| S274 | holes (too heavy for band transport) | +708 | +509 ± 2 | +313 | +485 |
| S274 | electrons | −572 | −373 ± 1 | −173 | −370 |

No power factor or zT
Neither is given for holes and electrons, since their scattering wasn't calculated.
